# The study of a defect in HSE06 for S18: KRbNb3TlO9

Its self-consistent runs, the preliminary ones and those for corrections included. Energies and band edges depend on the cutoff and k-points, and different programs and functionals share no zero. A gap that is reported also takes in k-points off these meshes
| Program | Functional | Cutoff (eV) | Cell | Å³/atom | k-points | Energy (eV) | Band edges on its mesh (eV) | Pressure (GPa) | Largest force (eV/Å) |
| --- | --- | --- | --- | --- | --- | --- | --- | --- | --- |
| Our DFT code | r2scan+rvv10 | 500 | Rb2K2Tl2Nb6O18 | 13.345 | 9 | −70180.74567 | 9.4161 11.1959 | −0.204 | 0.0811 |
| Our DFT code | r2scan+rvv10 | 500 | Rb2K2Tl2Nb6O18 | 13.323 | 9 | −70180.74677 | 9.4470 11.2020 | −0.000 | 0.0009 |
| Our DFT code | r2scan+rvv10 | 500 | Rb2K2Tl2Nb6O18 | 13.323 | 33 | −70180.74612 | 9.5667 11.2019 | 0.001 | 0.0020 |
| Our DFT code | r2scan (the frozen core as stored) | 500 | Rb2K2Tl2Nb6O18 | 13.323 | 9 | −70204.93573 | 9.4583 11.2235 | 1.398 | 0.0478 |
| Our DFT code | r2scan (the frozen core as stored) | 500 | Rb2K2Tl2Nb6O18 | 13.323 | 33 | −70204.93510 | 9.5774 11.2235 | 1.399 | 0.0490 |
| Our DFT code | r2scan (the frozen core as stored) | 500 | Rb2K2Tl2Nb6O18 | 13.323 | 33 | −70204.93510 | 9.5774 11.2235 |  |  |
| Our DFT code | hse06 (the frozen core as stored) | 500 | Rb2K2Tl2Nb6O18 | 13.323 | 9 | −70073.53483 | 9.1504 11.4589 |  |  |
| Our DFT code | r2scan (the frozen core as stored) | 500 | Rb2K2Tl2Nb6O18 | 13.323 | 20 | −70204.93510 | 9.5090 11.2235 | 1.399 | 0.0490 |
| VASP | r2scan | 420 | Rb2K2Tl2Nb6O18 | 13.323 | 20 | −476.01652 |  | 4.686 | 0.5649 |
| VASP | r2scan+rvv10 | 420 | Rb2K2Tl2Nb6O18 | 13.323 | 20 | −470.23050 |  | 3.399 | 0.6122 |
| Our DFT code | r2scan | 500 | Rb2K2Tl2Nb6O18 | 13.323 | 9 | −70204.92999 | 9.4610 11.2250 | 1.437 | 0.0449 |
| Our DFT code | r2scan | 500 | Rb2K2Tl2Nb6O18 | 13.323 | 33 | −70204.92936 | 9.5801 11.2249 | 1.438 | 0.0461 |
| Our DFT code | r2scan | 500 | Rb2K2Tl2Nb6O18 | 13.323 | 9 | −70204.92999 | 9.4610 11.2250 |  |  |
| Our DFT code | r2scan | 500 | Rb2K2Tl2Nb6O18 | 13.323 | 16 | −70204.92947 | 9.4758 11.2249 |  |  |

Its other runs
| Program | Run | Functional | Cutoff or basis | Atoms | k-mesh | Charge | Energy (eV) | Levels round the gap (eV) |
| --- | --- | --- | --- | --- | --- | --- | --- | --- |
| VASP | supercell | pbesol | 300 eV | 120 | one point |  | −948.71160 | 1.854 2.029 3.239 3.440 |
| VASP | supercell | pbesol | 300 eV | 119 | one point | +2 | −945.68082 | 1.785 1.976 3.162 3.355 |
| VASP | supercell | pbesol | 300 eV | 119 | one point | +2 | −945.52515 | 1.800 2.013 3.183 3.256 |
| VASP | supercell | pbesol | 300 eV | 119 | one point | +2 | −945.63033 | 1.806 1.982 3.171 3.368 |
| VASP | supercell | pbesol | 300 eV | 119 | one point |  | −939.79255 | 1.992 2.841 3.256 3.356 |
| VASP | supercell | pbesol | 300 eV | 119 | one point |  | −939.79162 | 1.990 2.844 3.258 3.360 |
| VASP | supercell | pbesol | 300 eV | 119 | one point |  | −939.79166 | 1.990 2.843 3.260 3.359 |
| VASP | supercell | pbesol | 300 eV | 119 | one point | +1 | −942.65810 | 1.984 2.883 3.275 3.349; 1.784 1.986 2.965 3.297 |
| VASP | supercell | pbesol | 300 eV | 119 | one point | +1 | −942.65640 | 1.984 2.917 3.293 3.369; 1.783 1.986 2.997 3.316 |
| VASP | supercell | r2scan+rvv10 | 420 eV | 120 | one point |  | −1881.34113 | 1.799 1.969 3.465 3.656 |
| VASP | supercell | r2scan+rvv10 | 420 eV | 119 | one point | +2 | −1877.52362 | 1.729 1.918 3.396 3.576 |
| VASP | supercell | r2scan+rvv10 | 420 eV | 119 | one point |  | −1871.19262 | 1.923 3.064 3.488 3.563 |
| VASP | supercell | r2scan+rvv10 | 420 eV | 119 | one point | +1 | −1874.30220 | 1.917 3.077 3.497 3.539; 1.718 1.919 3.228 3.528 |
| VASP | supercell distorted for a carrier | pbesol | 300 eV | 119 | one point | +2 | −944.93843 | 1.784 1.961 2.891 3.106 |
| VASP | supercell distorted for a carrier | pbesol | 300 eV | 119 | one point | +2 | −944.70511 | 1.810 2.026 2.905 3.106 |
| VASP | supercell | pbesol | 300 eV | 120 | one point |  | −948.70738 | 1.854 2.029 3.226 3.440 |
| VASP | supercell | hse06 | 420 eV | 119 | one point | +2 | −1092.19130 | 1.417 1.619 3.589 3.787 |
| VASP | supercell | hse06 | 420 eV | 120 | one point |  | −1096.72863 | 1.482 1.666 3.651 3.856 |
| VASP | supercell | hse06 | 420 eV | 119 | one point | +1 | −1088.58778 | 1.614 3.064 3.680 3.705; 1.402 1.615 3.404 3.731 |
| VASP | supercell | hse06 | 420 eV | 119 | one point |  | −1085.25152 | 1.615 3.054 3.687 3.702 |
